# Searches of neighbouring compositions: KRbAgSn3F9

DFT here is VASP in r²SCAN+rVV10. “The potential” is a learned interatomic potential.

KRbSn3F8, as DFT relaxed it:
P1; a 5.196, b 8.652, c 11.064, α 101.3, β 103.2, γ 90.0
K 0.853 0.458 0.211
K 0.855 0.956 0.211
Rb 0.604 0.351 0.795
Rb 0.604 0.856 0.796
Sn 0.427 0.255 0.404
Sn 0.031 0.055 0.602
Sn 0.285 0.161 0.025
Sn 0.035 0.554 0.595
Sn 0.427 0.754 0.397
Sn 0.173 0.652 0.991
F 0.020 0.817 0.656
F 0.431 0.991 0.339
F 0.764 0.238 0.339
F 0.667 0.064 0.644
F 0.469 0.500 0.023
F 0.016 0.319 0.654
F 0.439 0.488 0.340
F 0.684 0.568 0.649
F 0.210 0.705 0.206
F 0.993 0.316 0.997
F 0.469 0.820 0.024
F 0.253 0.600 0.785
F 0.776 0.741 0.340
F 0.994 0.992 0.997
F 0.188 0.210 0.218
F 0.209 0.104 0.797
K has 8 F at 2.62–3.04 Å; Rb has 8 F at 2.71–3.08 Å; Sn has 4 F at 2.03–2.41 Å.

The relaxation of KRbSn3F8 on the coarser k-mesh, printed by the script:
step   energy/eV  volume/Å³  force/(eV/Å)  pressure/GPa  cycles
   1   -308.0585     482.62        0.4132         0.569      18
   2  -308.06632    473.029        0.4138         0.954      41
   3  -308.09984    474.316        0.0414         0.039      20
   4  -308.10024    474.398        0.0165        -0.031      24

VASP's OSZICAR for KRbSn3F8, on the final 5×3×2 k-mesh:
       N       E                     dE             d eps       ncg     rms          rms(c)
DAV:   1    -0.308043328889E+03   -0.30804E+03   -0.69766E+00  8680   0.364E+01    0.801E+01
DAV:   2    -0.308077047094E+03   -0.33718E-01   -0.15055E+00  9400   0.139E+01    0.517E+01
DAV:   3    -0.308103435150E+03   -0.26388E-01   -0.50506E-01  9472   0.944E+00    0.810E+00
DAV:   4    -0.308096947912E+03    0.64872E-02   -0.20420E-01  9472   0.591E+00    0.108E+01
DAV:   5    -0.308098746786E+03   -0.17989E-02   -0.56137E-02  9472   0.206E+00    0.395E+00
DAV:   6    -0.308099726142E+03   -0.97936E-03   -0.15349E-02  9472   0.105E+00    0.522E+00
DAV:   7    -0.308099184144E+03    0.54200E-03   -0.63527E-03  9472   0.737E-01    0.247E+00
DAV:   8    -0.308098841476E+03    0.34267E-03   -0.30063E-03  9384   0.535E-01    0.977E-02
DAV:   9    -0.308098997809E+03   -0.15633E-03   -0.14282E-03  9464   0.284E-01    0.333E-01
DAV:  10    -0.308099024478E+03   -0.26669E-04   -0.74543E-04  9064   0.201E-01    0.282E-02
DAV:  11    -0.308099046568E+03   -0.22089E-04   -0.44562E-04  8000   0.209E-01    0.221E-01
DAV:  12    -0.308099076565E+03   -0.29997E-04   -0.27358E-04  6376   0.115E-01    0.155E-01
DAV:  13    -0.308099109419E+03   -0.32854E-04   -0.16774E-04  6000   0.913E-02    0.249E-02
DAV:  14    -0.308099113334E+03   -0.39147E-05   -0.10144E-04  5536   0.752E-02    0.257E-02
DAV:  15    -0.308099120589E+03   -0.72547E-05   -0.61182E-05  5248   0.662E-02
   1 F= -.30809912E+03 E0= -.30809912E+03  d E =-.304367E-24

K2Rb2AgSn6F17, as DFT relaxed it:
P1; a 6.238, b 8.367, c 10.517, α 83.2, β 73.8, γ 89.7
K 0.554 0.007 0.603
K 0.145 0.289 0.417
Rb 0.523 0.508 0.627
Rb 0.122 0.784 0.415
Ag 0.902 0.002 0.985
Sn 0.308 0.905 0.989
Sn 0.717 0.579 0.235
Sn 0.930 0.700 0.806
Sn 0.347 0.408 0.036
Sn 0.706 0.051 0.236
Sn 0.959 0.250 0.788
F 0.787 0.761 0.655
F 0.615 0.949 0.863
F 0.875 0.511 0.377
F 0.694 0.802 0.338
F 0.406 0.824 0.149
F 0.222 0.789 0.670
F 0.194 0.392 0.888
F 0.878 0.077 0.369
F 0.805 0.238 0.642
F 0.645 0.409 0.887
F 0.254 0.228 0.644
F 0.414 0.049 0.377
F 0.667 0.306 0.235
F 0.377 0.142 0.043
F 0.383 0.666 0.935
F 0.420 0.535 0.376
F 0.012 0.491 0.697
K has 6 or 7 F at 2.57–2.85 Å; Rb has 8 or 10 F at 2.77–3.33 Å; Ag has 1 F at 2.54 Å; Sn has 3 to 5 F at 2.00–2.42 Å; Ag–Sn contacts of 2.66–2.70 Å.

The relaxation of K2Rb2AgSn6F17 on the coarser k-mesh, printed by the script:
step   energy/eV  volume/Å³  force/(eV/Å)  pressure/GPa  cycles
   1  -332.68966    527.339        0.5311          0.74      18
   2  -332.69036    516.859        0.5517         1.176      18
   3  -332.73321     514.45        0.2026         0.558      22
   4  -332.72063    531.124         0.249        -0.803      22
   5  -332.74597     522.92        0.0667        -0.158      27
   6  -332.74219    527.282        0.0836        -0.258      27
   7   -332.7493    524.625        0.0151        -0.185      21
   8  -332.75051    522.543        0.0403        -0.043      23
   9  -332.75065    523.243        0.0147        -0.098       5

VASP's OSZICAR for K2Rb2AgSn6F17, on the final 4×3×3 k-mesh:
       N       E                     dE             d eps       ncg     rms          rms(c)
DAV:   1    -0.332662260807E+03   -0.33266E+03   -0.72689E+00 11752   0.350E+01    0.497E+01
DAV:   2    -0.332733560722E+03   -0.71300E-01   -0.11670E+00 12232   0.117E+01    0.318E+01
DAV:   3    -0.332751823702E+03   -0.18263E-01   -0.34615E-01 12312   0.942E+00    0.502E+00
DAV:   4    -0.332745650759E+03    0.61729E-02   -0.10939E-01 12304   0.512E+00    0.397E+00
DAV:   5    -0.332747448274E+03   -0.17975E-02   -0.34076E-02 12312   0.149E+00    0.229E-01
DAV:   6    -0.332748414725E+03   -0.96645E-03   -0.10563E-02 12312   0.107E+00    0.263E+00
DAV:   7    -0.332748254119E+03    0.16061E-03   -0.49666E-03 12240   0.513E-01    0.747E-01
DAV:   8    -0.332748238811E+03    0.15308E-04   -0.22113E-03 12312   0.420E-01    0.295E-01
DAV:   9    -0.332748365371E+03   -0.12656E-03   -0.12109E-03 12312   0.232E-01    0.324E-01
DAV:  10    -0.332748407563E+03   -0.42192E-04   -0.69653E-04 10872   0.175E-01    0.714E-02
DAV:  11    -0.332748452588E+03   -0.45025E-04   -0.42504E-04  9384   0.130E-01    0.778E-02
DAV:  12    -0.332748489453E+03   -0.36865E-04   -0.25089E-04  8112   0.107E-01    0.252E-02
DAV:  13    -0.332748515925E+03   -0.26472E-04   -0.15699E-04  7824   0.795E-02    0.716E-03
DAV:  14    -0.332748527689E+03   -0.11764E-04   -0.97371E-05  7296   0.706E-02    0.179E-02
DAV:  15    -0.332748534272E+03   -0.65826E-05   -0.59243E-05  6696   0.534E-02
   1 F= -.33274853E+03 E0= -.33274853E+03  d E =-.191317E-45

K3RbAg2Sn6F18, as DFT relaxed it:
P1; a 6.111, b 8.403, c 11.179, α 78.9, β 74.2, γ 89.9
K 0.357 0.021 0.363
K 0.723 0.721 0.568
K 0.325 0.523 0.360
Rb 0.758 0.223 0.565
Ag 0.989 0.301 0.962
Ag 0.101 0.818 0.967
Sn 0.166 0.439 0.720
Sn 0.167 0.940 0.722
Sn 0.604 0.136 0.966
Sn 0.916 0.819 0.211
Sn 0.917 0.321 0.204
Sn 0.474 0.637 0.967
F 0.002 0.940 0.590
F 0.333 0.056 0.113
F 0.461 0.459 0.584
F 0.097 0.261 0.331
F 0.445 0.376 0.980
F 0.615 0.759 0.342
F 0.151 0.197 0.658
F 0.445 0.147 0.830
F 0.004 0.493 0.585
F 0.953 0.546 0.260
F 0.622 0.577 0.108
F 0.077 0.795 0.347
F 0.830 0.048 0.261
F 0.748 0.630 0.821
F 0.250 0.692 0.682
F 0.464 0.975 0.586
F 0.635 0.884 0.952
F 0.619 0.299 0.338
K has 8 F at 2.59–2.86 Å; Rb has 8 F at 2.68–3.01 Å; Ag has 6 or 7 F at 2.93–3.50 Å; Sn has 4 F at 2.00–2.28 Å; Ag–Sn contacts of 2.65–2.66 Å.

The relaxation of K3RbAg2Sn6F18 on the coarser k-mesh, printed by the script:
step   energy/eV  volume/Å³  force/(eV/Å)  pressure/GPa  cycles
   1  -349.60292    544.415        0.5537         0.868      16
   2  -349.58933    533.592        0.5547         1.591      23
   3  -349.65683    540.896        0.0643         0.107      20
   4  -349.66098    541.791        0.0804        -0.121      20
   5  -349.66467     541.21        0.0268         0.011      18

VASP's OSZICAR for K3RbAg2Sn6F18, on the final 4×3×2 k-mesh:
       N       E                     dE             d eps       ncg     rms          rms(c)
DAV:   1    -0.350101674760E+03   -0.35010E+03   -0.15347E+01  9360   0.401E+01    0.635E+01
DAV:   2    -0.349630203515E+03    0.47147E+00   -0.24557E+00  9512   0.274E+01    0.415E+01
DAV:   3    -0.349702028623E+03   -0.71825E-01   -0.10311E+00  9848   0.930E+00    0.386E+00
DAV:   4    -0.349659708991E+03    0.42320E-01   -0.33535E-01  9720   0.983E+00    0.551E+00
DAV:   5    -0.349663090075E+03   -0.33811E-02   -0.57205E-02  9968   0.210E+00    0.282E+00
DAV:   6    -0.349664471877E+03   -0.13818E-02   -0.16279E-02  9936   0.160E+00    0.481E+00
DAV:   7    -0.349664089773E+03    0.38210E-03   -0.71318E-03  9968   0.647E-01    0.197E+00
DAV:   8    -0.349663922581E+03    0.16719E-03   -0.20203E-03  9968   0.447E-01    0.107E+00
DAV:   9    -0.349663935585E+03   -0.13004E-04   -0.92187E-04  9968   0.234E-01    0.493E-01
DAV:  10    -0.349663930481E+03    0.51043E-05   -0.52430E-04  9704   0.158E-01    0.162E-01
DAV:  11    -0.349663970583E+03   -0.40102E-04   -0.28356E-04  7616   0.118E-01    0.111E-01
DAV:  12    -0.349663998252E+03   -0.27669E-04   -0.17162E-04  6368   0.782E-02    0.768E-02
DAV:  13    -0.349664016552E+03   -0.18300E-04   -0.11251E-04  6120   0.750E-02    0.531E-02
DAV:  14    -0.349664027016E+03   -0.10465E-04   -0.72222E-05  5528   0.544E-02    0.159E-02
DAV:  15    -0.349664030991E+03   -0.39744E-05   -0.44225E-05  4928   0.498E-02
   1 F= -.34966403E+03 E0= -.34966403E+03  d E =-.760501E-73

Sn, as DFT relaxed it:
Fd-3m (origin choice 1); a 6.544, b 6.544, c 6.544, α 90.0, β 90.0, γ 90.0
Sn 8a 0.500 0.000 0.500
Sn has 4 neighbours at 2.83 Å.

The relaxation of Sn on the coarser k-mesh, printed by the script:
step  energy/eV  volume/Å³  force/(eV/Å)  pressure/GPa  cycles
   1  -48.57804     71.139             0        -0.653      14
   2  -48.58011     69.725             0         0.218      12
   3  -48.58028     70.062             0         0.001      14

VASP's OSZICAR for Sn, on the final 9×9×9 k-mesh:
       N       E                     dE             d eps       ncg     rms          rms(c)
DAV:   1    -0.485970212003E+02   -0.48597E+02   -0.60300E-01  2976   0.164E+01    0.584E-01
DAV:   2    -0.486042667746E+02   -0.72456E-02   -0.38818E-02  3168   0.290E+00    0.401E-01
DAV:   3    -0.486097992705E+02   -0.55325E-02   -0.14732E-02  2928   0.149E+00    0.181E-01
DAV:   4    -0.486102420492E+02   -0.44278E-03   -0.28128E-03  2960   0.611E-01    0.309E-02
DAV:   5    -0.486102639351E+02   -0.21886E-04   -0.28416E-04  3456   0.176E-01    0.381E-02
DAV:   6    -0.486102612986E+02    0.26365E-05   -0.11530E-06  2976   0.160E-02    0.360E-02
DAV:   7    -0.486102215304E+02    0.39768E-04   -0.11945E-05  2960   0.109E-01    0.552E-03
DAV:   8    -0.486102308496E+02   -0.93193E-05   -0.28055E-06  3120   0.652E-02    0.463E-03
DAV:   9    -0.486102285752E+02    0.22744E-05   -0.89858E-08  2064   0.985E-03    0.262E-03
DAV:  10    -0.486102292286E+02   -0.65335E-06   -0.61892E-08  1952   0.871E-03    0.159E-03
DAV:  11    -0.486102281974E+02    0.10311E-05   -0.21550E-08  1872   0.565E-03    0.164E-04
DAV:  12    -0.486102281201E+02    0.77341E-07   -0.12749E-08  1824   0.137E-03
   1 F= -.48610228E+02 E0= -.48609965E+02  d E =-.526822E-03

Ag3Sn, as DFT relaxed it:
Pmmn (origin choice 1); a 4.792, b 5.969, c 5.178, α 90.0, β 90.0, γ 90.0
Ag 2b 0.500 0.000 0.673
Ag 4e 0.000 0.251 0.837
Sn 2a 0.000 0.000 0.331
Ag has 12 neighbours at 2.93–3.03 Å; Sn has 12 neighbours at 2.95–3.02 Å.

The relaxation of Ag3Sn on the coarser k-mesh, printed by the script:
step   energy/eV  volume/Å³  force/(eV/Å)  pressure/GPa  cycles
   1   -161.1752    150.964        0.0704        -1.856      11
   2  -161.20093    147.855        0.0694         0.345      11
   3  -161.17981    147.215        0.1046         0.724      11
   4   -161.2056    148.422        0.0082        -0.163      12
   5  -161.20674    148.234        0.0102        -0.034      14
   6  -161.17213    148.234        0.0966          0.11      10
   7  -161.19965    147.426        0.0332         0.413      11
   8   -161.2022    148.168        0.0191        -0.083      12
   9  -161.20295    148.124        0.0061        -0.056      13

VASP's OSZICAR for Ag3Sn, on the final 7×7×6 k-mesh:
       N       E                     dE             d eps       ncg     rms          rms(c)
DAV:   1    -0.161201143315E+03   -0.16120E+03   -0.30202E+00 18704   0.197E+01    0.151E+00
DAV:   2    -0.161207687994E+03   -0.65447E-02   -0.28086E-01 21168   0.640E+00    0.106E+00
DAV:   3    -0.161207774044E+03   -0.86050E-04   -0.29706E-02 18520   0.167E+00    0.302E-01
DAV:   4    -0.161208326827E+03   -0.55278E-03   -0.61810E-03 20936   0.102E+00    0.865E-02
DAV:   5    -0.161208322683E+03    0.41431E-05   -0.52492E-04 19312   0.281E-01    0.387E-02
DAV:   6    -0.161208298646E+03    0.24037E-04   -0.17110E-04 19496   0.160E-01    0.132E-02
DAV:   7    -0.161208293919E+03    0.47277E-05   -0.15882E-05 11888   0.446E-02    0.541E-03
DAV:   8    -0.161208280589E+03    0.13329E-04   -0.41061E-06  8600   0.354E-02    0.174E-03
DAV:   9    -0.161208282464E+03   -0.18745E-05   -0.12285E-06  7184   0.288E-02
   1 F= -.16120828E+03 E0= -.16120299E+03  d E =-.105914E-01

The lowest states of the two searches for K2Rb2AgSn6F17, in the potential:
group  atoms  Å³/atom  meV/atom
P1        28    18.83       0.0
P1        28    18.84       0.0
P1        28    18.85       0.1
P1        56    18.87       0.6
P1        56    18.93       0.9
P1        56    18.89       1.2
P1        56    18.88       1.2
P1        56    18.92       1.3
P1        56    18.93       1.3
P1        56    18.88       1.5
P1        28    19.00       2.1
P1        56    18.93       2.5

The lowest of them:
P1; a 6.216, b 8.402, c 10.623, α 82.6, β 73.5, γ 89.6
K 0.553 0.005 0.606
K 0.149 0.289 0.415
Rb 0.523 0.506 0.625
Rb 0.121 0.783 0.415
Ag 0.906 0.018 0.989
Sn 0.308 0.905 0.989
Sn 0.716 0.580 0.237
Sn 0.930 0.696 0.803
Sn 0.346 0.405 0.032
Sn 0.707 0.055 0.239
Sn 0.957 0.250 0.785
F 0.786 0.757 0.656
F 0.618 0.944 0.867
F 0.876 0.511 0.376
F 0.705 0.804 0.330
F 0.401 0.828 0.149
F 0.222 0.785 0.668
F 0.196 0.394 0.886
F 0.877 0.076 0.371
F 0.805 0.237 0.642
F 0.643 0.413 0.883
F 0.251 0.227 0.643
F 0.417 0.044 0.379
F 0.660 0.305 0.243
F 0.382 0.143 0.035
F 0.372 0.668 0.942
F 0.421 0.538 0.379
F 0.013 0.488 0.696
K has 6 or 7 F at 2.59–2.90 Å; Rb has 8 or 10 F at 2.76–3.34 Å; Ag has 1 F at 2.61 Å; Sn has 3 or 4 F at 1.98–2.33 Å; Ag–Sn contacts of 2.66–2.68 Å.

The lowest states of the two searches for K2Rb2AgSn6F18, in the potential:
group  atoms  Å³/atom  meV/atom
P1        58    17.93       0.0
P1        58    17.84       0.5
P1        58    18.10       0.8
P1        58    18.52       0.8
P1        58    18.44       1.0
P1        58    18.42       1.2
P1        58    18.84      13.7
P1        58    19.01      14.3
P1        58    19.06      14.4
P1        58    19.06      14.4
P1        58    19.11      15.2
P1        58    19.06      15.5

The lowest of them:
P1; a 8.060, b 10.365, c 13.737, α 108.2, β 94.8, γ 104.3
K 0.250 0.224 0.566
K 0.275 0.455 0.860
K 0.977 0.619 0.159
K 0.790 0.253 0.574
Rb 0.558 0.853 0.487
Rb 0.026 0.790 0.463
Rb 0.761 0.432 0.856
Rb 0.507 0.614 0.180
Ag 0.451 0.027 0.109
Ag 0.820 0.066 0.116
Sn 0.378 0.999 0.291
Sn 0.081 0.249 0.075
Sn 0.683 0.793 0.983
Sn 0.918 0.037 0.767
Sn 0.418 0.047 0.739
Sn 0.172 0.818 0.992
Sn 0.608 0.250 0.059
Sn 0.878 0.002 0.293
Sn 0.577 0.579 0.632
Sn 0.689 0.410 0.364
Sn 0.122 0.631 0.679
Sn 0.193 0.429 0.382
F 0.948 0.500 0.356
F 0.023 0.185 0.707
F 0.739 0.648 0.034
F 0.540 0.100 0.882
F 0.602 0.910 0.298
F 0.868 0.807 0.284
F 0.522 0.366 0.992
F 0.090 0.617 0.983
F 0.583 0.401 0.660
F 0.059 0.362 0.483
F 0.645 0.598 0.380
F 0.777 0.498 0.525
F 0.048 0.862 0.122
F 0.404 0.238 0.765
F 0.841 0.326 0.017
F 0.592 0.645 0.844
F 0.862 0.895 0.621
F 0.311 0.995 0.594
F 0.312 0.523 0.672
F 0.698 0.429 0.186
F 0.888 0.051 0.446
F 0.485 0.099 0.441
F 0.132 0.261 0.940
F 0.437 0.856 0.707
F 0.446 0.714 0.019
F 0.935 0.785 0.909
F 0.650 0.102 0.698
F 0.269 0.817 0.312
F 0.334 0.257 0.116
F 0.991 0.471 0.723
F 0.167 0.456 0.146
F 0.421 0.426 0.487
F 0.271 0.632 0.479
F 0.229 0.716 0.837
F 0.185 0.991 0.775
F 0.157 0.056 0.348
K has 8 or 10 F at 2.53–3.08 Å; Rb has 8 to 10 F at 2.71–3.27 Å; Ag has 2 or 4 F at 2.75–3.74 Å; Sn has 3 to 6 F at 1.93–2.40 Å; Ag–Sn contacts of 2.67–2.69 Å.

The lowest states of the two searches for KRbSn3F8, in the potential:
group  atoms  Å³/atom  meV/atom
P1        26    18.56       0.0
P1        26    18.56       0.0
P1        26    18.59       0.3
P1        26    18.75       0.4
P1        26    18.76       0.4
P-1       26    18.61       0.5
P-1       26    18.60       0.5
Cc        26    18.64       0.8
P1        26    18.79       1.4
P1        26    18.79       1.4
P1        26    18.81       2.0
P1        26    18.81       2.0

The lowest of them:
P1; a 5.205, b 8.671, c 11.204, α 101.1, β 103.1, γ 90.0
K 0.852 0.458 0.209
K 0.852 0.955 0.208
Rb 0.605 0.351 0.797
Rb 0.604 0.856 0.798
Sn 0.427 0.254 0.398
Sn 0.031 0.056 0.608
Sn 0.277 0.161 0.024
Sn 0.035 0.556 0.602
Sn 0.427 0.753 0.391
Sn 0.179 0.652 0.991
F 0.023 0.817 0.658
F 0.430 0.990 0.338
F 0.755 0.236 0.329
F 0.674 0.067 0.651
F 0.470 0.501 0.022
F 0.020 0.320 0.656
F 0.434 0.488 0.340
F 0.692 0.570 0.659
F 0.214 0.705 0.204
F 0.990 0.315 0.997
F 0.470 0.818 0.022
F 0.253 0.601 0.788
F 0.770 0.739 0.334
F 0.990 0.993 0.997
F 0.190 0.209 0.216
F 0.212 0.104 0.798
K has 8 F at 2.62–3.04 Å; Rb has 8 F at 2.72–3.08 Å; Sn has 3 or 4 F at 2.02–2.36 Å.

The lowest states of the two searches for K2RbAgSn7F18, in the potential:
group  atoms  Å³/atom  meV/atom
P1        58    17.88       0.0
P1        58    18.13       0.5
P1        58    17.95       0.6
P1        58    17.79       0.8
P1        58    17.82       1.0
P1        58    17.92       1.5
P1        58    18.16       7.8
P1        58    18.24       8.4
P1        58    18.47       9.1
P1        58    18.13       9.5
P1        58    17.98      10.0
P1        58    17.86      10.3

The lowest of them:
P1; a 8.377, b 11.238, c 11.719, α 75.4, β 76.4, γ 88.7
K 0.356 0.993 0.290
K 0.270 0.910 0.666
K 0.067 0.705 0.487
K 0.350 0.485 0.293
Rb 0.253 0.395 0.688
Rb 0.058 0.204 0.481
Ag 0.695 0.932 0.895
Ag 0.702 0.476 0.899
Sn 0.649 0.795 0.122
Sn 0.430 0.606 0.879
Sn 0.160 0.798 0.121
Sn 0.525 0.682 0.492
Sn 0.873 0.023 0.272
Sn 0.956 0.626 0.887
Sn 0.769 0.876 0.678
Sn 0.658 0.305 0.111
Sn 0.449 0.093 0.880
Sn 0.173 0.293 0.107
Sn 0.541 0.192 0.498
Sn 0.880 0.522 0.273
Sn 0.961 0.078 0.874
Sn 0.756 0.393 0.699
F 0.613 0.941 0.576
F 0.614 0.617 0.208
F 0.423 0.625 0.683
F 0.351 0.811 0.485
F 0.949 0.536 0.090
F 0.763 0.719 0.632
F 0.878 0.738 0.172
F 0.957 0.941 0.538
F 0.062 0.878 0.278
F 0.103 0.633 0.265
F 0.389 0.298 0.182
F 0.190 0.556 0.878
F 0.031 0.773 0.924
F 0.051 0.722 0.713
F 0.422 0.786 0.824
F 0.337 0.578 0.478
F 0.644 0.871 0.258
F 0.316 0.625 0.048
F 0.457 0.276 0.833
F 0.621 0.126 0.182
F 0.429 0.131 0.688
F 0.357 0.312 0.489
F 0.950 0.023 0.094
F 0.618 0.421 0.580
F 0.886 0.248 0.152
F 0.962 0.442 0.567
F 0.078 0.381 0.256
F 0.390 0.792 0.197
F 0.785 0.220 0.692
F 0.203 0.051 0.895
F 0.000 0.254 0.862
F 0.085 0.094 0.702
F 0.345 0.119 0.049
F 0.371 0.086 0.467
F 0.637 0.358 0.264
F 0.108 0.135 0.252
K has 7 or 8 F at 2.54–2.98 Å; Rb has 8 F at 2.63–3.16 Å; Ag has 0 or 6 F at 3.22–3.84 Å; Sn has 3 to 5 F at 1.96–2.53 Å; Ag–Sn contacts of 2.67–2.68 Å.

The lowest states of the two searches for K3RbAg2Sn6F18, in the potential:
group  atoms  Å³/atom  meV/atom
P1        30    18.15       0.0
P1        30    18.16       0.2
P1        30    18.29       6.9
P1        60    18.27      10.1
P1        60    17.55      11.0
P1        30    17.53      12.8
P1        60    18.33      22.6
P1        60    18.48      24.7
P1        60    18.56      25.1
P1        60    18.54      25.2
P1        60    18.49      25.3
P1        60    18.01      25.5

The lowest of them:
P1; a 6.177, b 8.373, c 11.172, α 79.0, β 74.0, γ 89.9
K 0.359 0.019 0.362
K 0.723 0.720 0.568
K 0.327 0.522 0.360
Rb 0.759 0.221 0.566
Ag 0.973 0.309 0.962
Ag 0.108 0.816 0.967
Sn 0.165 0.440 0.721
Sn 0.166 0.940 0.723
Sn 0.600 0.138 0.966
Sn 0.918 0.819 0.210
Sn 0.920 0.321 0.204
Sn 0.477 0.638 0.967
F 0.002 0.937 0.593
F 0.331 0.059 0.111
F 0.457 0.453 0.589
F 0.094 0.256 0.330
F 0.445 0.382 0.978
F 0.623 0.755 0.339
F 0.139 0.194 0.665
F 0.451 0.147 0.829
F 0.009 0.493 0.586
F 0.963 0.545 0.255
F 0.618 0.578 0.107
F 0.074 0.797 0.344
F 0.827 0.046 0.257
F 0.749 0.632 0.824
F 0.254 0.691 0.682
F 0.457 0.978 0.587
F 0.634 0.888 0.955
F 0.627 0.300 0.337
K has 8 F at 2.60–2.86 Å; Rb has 8 F at 2.69–2.98 Å; Ag has 8 F at 3.02–3.57 Å; Sn has 4 F at 1.98–2.30 Å; Ag–Sn contacts of 2.64–2.65 Å.

The lowest states of the two searches for KRb3Ag2Sn6F18, in the potential:
group  atoms  Å³/atom  meV/atom
P1        60    18.88       0.0
P1        60    18.53       2.4
P1        60    18.83       3.0
P1        60    18.55       3.2
P1        60    18.79       3.2
P1        60    18.82       3.4
P1        30    18.65       5.5
P1        30    18.70       5.9
P1        60    18.68       6.5
P1        30    18.92      11.3
P1        60    18.89      11.8
P1        60    18.94      12.2

The lowest of them:
P1; a 8.535, b 10.077, c 14.248, α 104.1, β 104.5, γ 95.9
K 0.366 0.130 0.195
K 0.478 0.545 0.392
Rb 0.919 0.133 0.210
Rb 0.287 0.209 0.511
Rb 0.976 0.050 0.890
Rb 0.416 0.638 0.712
Rb 0.847 0.623 0.690
Rb 0.782 0.709 0.016
Ag 0.410 0.126 0.828
Ag 0.852 0.131 0.572
Ag 0.904 0.631 0.332
Ag 0.350 0.629 0.074
Sn 0.113 0.817 0.295
Sn 0.547 0.016 0.973
Sn 0.187 0.944 0.666
Sn 0.569 0.813 0.237
Sn 0.708 0.245 0.430
Sn 0.650 0.937 0.606
Sn 0.610 0.316 0.790
Sn 0.057 0.516 0.470
Sn 0.689 0.441 0.171
Sn 0.076 0.315 0.733
Sn 0.207 0.742 0.932
Sn 0.160 0.437 0.117
F 0.658 0.937 0.747
F 0.178 0.749 0.591
F 0.802 0.870 0.228
F 0.005 0.303 0.419
F 0.293 0.494 0.503
F 0.258 0.955 0.986
F 0.351 0.789 0.321
F 0.697 0.263 0.293
F 0.956 0.890 0.677
F 0.075 0.994 0.540
F 0.563 0.992 0.109
F 0.577 0.493 0.047
F 0.411 0.960 0.582
F 0.175 0.020 0.318
F 0.472 0.268 0.393
F 0.594 0.732 0.572
F 0.678 0.757 0.360
F 0.086 0.509 0.809
F 0.173 0.450 0.261
F 0.669 0.246 0.092
F 0.604 0.316 0.649
F 0.500 0.803 0.923
F 0.784 0.994 0.005
F 0.754 0.457 0.478
F 0.850 0.295 0.815
F 0.195 0.770 0.797
F 0.458 0.391 0.187
F 0.574 0.007 0.312
F 0.067 0.489 0.605
F 0.099 0.798 0.151
F 0.187 0.262 0.857
F 0.917 0.446 0.092
F 0.971 0.765 0.898
F 0.114 0.232 0.090
F 0.307 0.368 0.722
F 0.666 0.521 0.824
K has 8 F at 2.60–3.08 Å; Rb has 7 to 9 F at 2.70–3.32 Å; Ag has 1 F at 2.48–2.54 Å; Sn has 3 F at 1.97–2.06 Å; Ag–Sn contacts of 2.65–2.69 Å.
